# Phonons of LuBr3 in DFT: KLuBr4

Calculated with VASP (r²SCAN+rVV10) and phonopy.

## The displacements

| Run | Atom | Displacement (Å) | Energy above the undisplaced cell (meV) | Restoring force over displacement (eV/Å²) | Electronic steps |
| --- | --- | --- | --- | --- | --- |
| 1 | Br 1 | 0.0110 0.0114 −0.0122 | 1.31 | 5.793 | 17 |
| 2 | Br 1 | 0.0110 −0.0114 −0.0122 | 0.82 | 4.365 | 17 |
| 3 | Br 1 | −0.0136 −0.0100 −0.0107 | 0.17 | 1.638 | 18 |
| 4 | Br 9 | 0.0110 0.0114 −0.0122 | 0.38 | 2.793 | 20 |
| 5 | Br 9 | −0.0136 −0.0100 −0.0107 | 0.85 | 5.859 | 16 |
| 6 | Lu 25 | 0.0110 0.0114 −0.0122 | 1.82 | 8.987 | 16 |
| 7 | Lu 25 | −0.0136 −0.0100 −0.0107 | 1.80 | 9.076 | 15 |
| 8 | Br 1 | −0.0110 −0.0114 0.0122 | 1.07 | 6.027 | 15 |
| 9 | Br 1 | −0.0110 0.0114 0.0122 | 0.97 | 4.562 | 18 |
| 10 | Br 1 | 0.0136 0.0100 0.0107 | 0.46 | 1.609 | 14 |
| 11 | Br 9 | −0.0110 −0.0114 0.0122 | 0.74 | 2.740 | 17 |
| 12 | Br 9 | 0.0136 0.0100 0.0107 | 1.42 | 5.551 | 16 |
| 13 | Lu 25 | −0.0110 −0.0114 0.0122 | 1.86 | 9.044 | 17 |
| 14 | Lu 25 | 0.0136 0.0100 0.0107 | 1.78 | 9.047 | 15 |

## The run that the report quotes

```
DAV:   9    -0.678012752560E+03   -0.53530E-03   -0.56466E-03   600   0.321E-01    0.279E-02
DAV:  10    -0.678012952952E+03   -0.20039E-03   -0.13075E-03   560   0.167E-01    0.248E-02
DAV:  11    -0.678013040547E+03   -0.87595E-04   -0.51627E-04   584   0.126E-01    0.897E-03
DAV:  12    -0.678013029471E+03    0.11076E-04   -0.89780E-05   408   0.488E-02    0.882E-03
DAV:  13    -0.678013030805E+03   -0.13335E-05   -0.28603E-05   304   0.438E-02    0.715E-03
DAV:  14    -0.678013042381E+03   -0.11576E-04   -0.15264E-05   328   0.352E-02    0.451E-03
DAV:  15    -0.678013042730E+03   -0.34865E-06   -0.73190E-06   328   0.223E-02
   1 F= -.67801304E+03 E0= -.67801304E+03  d E =-.734665E-47
```

```
  FREE ENERGIE OF THE ION-ELECTRON SYSTEM (eV)
  ---------------------------------------------------
  free  energy   TOTEN  =      -678.01304273 eV

  energy  without entropy=     -678.01304273  energy(sigma->0) =     -678.01304273
 POSITION                                       TOTAL-FORCE (eV/Angst)
 -----------------------------------------------------------------------------------
     -2.37456     -2.08730     -7.93990        -0.003283     -0.016832      0.010656
      6.84581     -2.08730    -14.29994        -0.012766     -0.013043      0.010518
      4.55200     -2.08730     -7.92834        -0.008119     -0.013118      0.007628
     -0.08074     -2.08730    -14.31150         0.002351     -0.024634      0.022948
      3.38254     -3.89984    -14.30572         0.009427      0.018593      0.004282
      1.08872     -3.89984     -7.93412        -0.006481      0.012974      0.007671
      4.55200      2.08730     -7.92834        -0.010105      0.013460      0.009336
     -5.83784     -3.89984     -7.94568        -0.008036      0.011553      0.010096
     -1.32252      0.00000    -11.16171        -0.011588      0.001710     -0.028029
      2.14076     -5.98714    -11.15593         0.001647     -0.003442     -0.011267
      5.60404      0.00000    -11.15015        -0.014962     -0.005136     -0.031354
      3.31023      0.00000     -4.77855        -0.013397      0.000429     -0.031048
      1.27740     -0.00000     -7.96466         0.010236     -0.000238      0.027935
      4.74068     -5.98714     -7.95888         0.011086      0.001715      0.028982
      0.10794     -5.98714    -14.34204         0.045043      0.035263      0.078475
     -2.18588     -5.98714     -7.97043         0.011381     -0.004836      0.031986
      2.32945     -2.08730    -11.18646         0.029274      0.036996      0.041359
      0.03563     -2.08730     -4.81486         0.006288     -0.014842     -0.009532
      9.25600     -2.08730    -11.17490         0.004037     -0.015395     -0.009830
     -1.13383     -8.07444    -11.19224         0.005279     -0.015815     -0.006721
     -3.42765     -3.89984     -4.82064         0.009681      0.010519     -0.005817
      5.79272     -3.89984    -11.18068         0.001067      0.015964     -0.008915
      3.49891     -3.89984     -4.80908         0.006672      0.014864     -0.009710
     -1.13383     -3.89984    -11.19224         0.021455      0.017701     -0.016444
      1.13793     -3.98412    -12.73827        -0.128098     -0.091497     -0.088386
     -1.16946     -3.99417     -6.37738        -0.001589      0.006403      0.000102
      2.29381      1.99298     -6.37160         0.008644      0.003686      0.001621
      5.75709     -3.99417     -6.36582         0.002410      0.000846      0.000212
      1.12435     -7.98012    -12.74898        -0.015828      0.019436     -0.025265
      4.58763     -1.99298    -12.74320         0.034389      0.010670     -0.014110
      2.29381     -1.99298     -6.37160         0.004767     -0.003586      0.004345
      5.75709      3.99417     -6.36582         0.009119     -0.010367     -0.001723
 -----------------------------------------------------------------------------------
    total drift:                                0.001229      0.001355     -0.000209
```

## Frequencies at the wave vectors that the supercell holds, in THz

(0.500, 0.500, 0.500): 0.78 0.96 1.12 1.55 1.62 1.65 1.88 1.92 1.93 1.98 2.51 2.67 3.97 4.06 4.31 4.32 4.46 4.90 4.92 4.96 4.97 5.46 5.48 5.53

(−0.250, −0.250, −0.250): 0.99 1.01 1.17 1.27 1.46 1.69 1.74 1.81 2.01 2.34 2.50 2.72 3.94 4.09 4.15 4.32 4.41 4.82 4.90 4.94 4.95 5.60 5.60 5.70

Further known sources of error: the mesh of k-points or wave vectors.
